# The study of a defect for LaZnPbBr7: La2CeZn3Pb3Br21

Its self-consistent runs, the preliminary ones and those for corrections included. Energies and band edges depend on the program, functional, cutoff and k-points. A gap that is reported also takes in k-points off these meshes. VASP's pressures are less well converged than its energies
| Program | Functional | Cutoff (eV) | Cell | Å³/atom | k-points | Energy (eV) | Band edges on its mesh (eV) | Pressure (GPa) | Largest force (eV/Å) |
| --- | --- | --- | --- | --- | --- | --- | --- | --- | --- |
| Our DFT code | r2scan+rvv10 | 500 | Pb2La2Zn2Br14 | 30.791 | 6 | −82120.34492 | 3.4712 7.0893 | −0.076 | 0.0098 |
| Our DFT code | r2scan+rvv10 | 500 | Pb2La2Zn2Br14 | 30.698 | 6 | −82120.34548 | 3.5102 7.1248 | 0.005 | 0.0051 |
| Our DFT code | r2scan+rvv10 | 500 | Pb2La2Zn2Br14 | 30.698 | 21 | −82120.34568 | 3.5102 7.1208 | 0.005 | 0.0050 |
| Our DFT code | r2scan (the frozen core as stored) | 500 | Pb2La2Zn2Br14 | 30.698 | 6 | −82152.90187 | 3.5162 7.1261 | 0.830 | 0.0204 |
| Our DFT code | r2scan (the frozen core as stored) | 500 | Pb2La2Zn2Br14 | 30.698 | 21 | −82152.90206 | 3.5162 7.1235 | 0.830 | 0.0203 |
| Our DFT code | r2scan (the frozen core as stored) | 500 | Pb2La2Zn2Br14 | 30.698 | 21 | −82152.90206 | 3.5162 7.1235 |  |  |
| Our DFT code | hse06 (the frozen core as stored) | 500 | Pb2La2Zn2Br14 | 30.698 | 4 | −81986.05140 | 3.1906 7.7596 |  |  |
| Our DFT code | r2scan (the frozen core as stored) | 500 | Pb2La2Zn2Br14 | 30.698 | 13 | −82152.90205 | 3.5162 7.1235 | 0.830 | 0.0203 |
| VASP | r2scan | 330 | Pb2La2Zn2Br14 | 30.698 | 13 | −405.94964 |  | 0.672 | 0.0282 |
| VASP | r2scan+rvv10 | 330 | Pb2La2Zn2Br14 | 30.698 | 13 | −401.16933 |  | −0.032 | 0.0236 |
| Our DFT code | r2scan | 500 | Pb2La2Zn2Br14 | 30.698 | 6 | −82152.90961 | 3.5216 7.1236 | 0.846 | 0.0170 |
| Our DFT code | r2scan | 500 | Pb2La2Zn2Br14 | 30.698 | 21 | −82152.90981 | 3.5216 7.1212 | 0.846 | 0.0169 |
| Our DFT code | r2scan | 500 | Pb2La2Zn2Br14 | 30.698 | 6 | −82152.90961 | 3.5216 7.1236 |  |  |
| Our DFT code | r2scan | 500 | Pb2La2Zn2Br14 | 30.698 | 8 | −82152.90961 | 3.5216 7.1236 |  |  |
| VASP | r2scan+rvv10 | 330 | La4 | 37.294 | 48 | −118.17037 |  | −0.641 | 0.0000 |
| VASP | r2scan+rvv10 | 330 | Pb1 | 31.126 | 72 | −55.90017 |  | −1.177 | 0.0000 |
| VASP | r2scan+rvv10 | 330 | Zn2 | 14.347 | 150 | −17.12665 |  | −1.318 | 0.0000 |
| Our DFT code | r2scan+rvv10 (spin) | 500 | La2Br6 | 31.617 | 9 | −29292.34771 | 4.0152 7.6040 | −0.468 | 0.0526 |
| Our DFT code | r2scan+rvv10 | 500 | La2Br6 | 30.973 | 9 | −29292.35961 | 4.2574 7.8651 | 0.046 | 0.0057 |
| Our DFT code | r2scan+rvv10 | 500 | La2Br6 | 30.973 | 25 | −29292.35953 | 4.2574 7.8651 | 0.046 | 0.0057 |
| Our DFT code | r2scan+rvv10 (spin) | 500 | Pb4Br8 | 31.817 | 12 | −70014.82346 | 3.8027 7.3339 | −0.865 | 0.0387 |
| Our DFT code | r2scan+rvv10 | 500 | Pb4Br8 | 30.206 | 8 | −70014.89851 | 4.3663 8.0455 | −0.005 | 0.0147 |
| Our DFT code | r2scan+rvv10 | 500 | Pb4Br8 | 30.193 | 10 | −70014.89970 | 4.4224 8.0349 | −0.010 | 0.0086 |
| Our DFT code | r2scan+rvv10 | 500 | Pb4Br8 | 30.193 | 28 | −70014.90051 | 4.4224 7.9940 | −0.012 | 0.0078 |
| Our DFT code | r2scan+rvv10 (spin) | 500 | Zn16Br32 | 32.265 | 4 | −142568.48539 | 0.6628 4.6277 | −0.776 | 0.0345 |
| Our DFT code | r2scan+rvv10 | 500 | Zn16Br32 | 28.642 | 3 | −142569.06175 | 1.9390 5.6833 | −0.023 | 0.0136 |
| Our DFT code | r2scan+rvv10 | 500 | Zn16Br32 | 28.642 | 3 | −142569.06175 | 1.9391 5.6833 | −0.023 | 0.0136 |
| Our DFT code | r2scan+rvv10 | 500 | Zn16Br32 | 28.642 | 8 | −142569.06239 | 1.9390 5.6833 | −0.024 | 0.0136 |

Its other runs
| Program | Run | Functional | Cutoff or basis | Atoms | k-mesh | Charge | Energy (eV) | Levels round the gap (eV) |
| --- | --- | --- | --- | --- | --- | --- | --- | --- |
| VASP | supercell | pbesol | 300 eV | 60 | one point |  | −221.47816 | 0.788 0.808 4.213 4.219 |
| VASP | supercell | pbesol | 300 eV | 59 | one point | +1 | −220.31564 | 0.703 0.745 4.003 4.014 |
| VASP | supercell | pbesol | 300 eV | 59 | one point | +1 | −220.31384 | 0.698 0.747 3.994 4.003 |
| VASP | supercell | pbesol | 300 eV | 59 | one point | +1 | −220.11669 | 0.661 0.697 4.014 4.083 |
| VASP | supercell | pbesol | 300 eV | 59 | one point | -1 | −214.48806 | 0.869 1.488 4.018 4.041 |
| VASP | supercell | pbesol | 300 eV | 59 | one point | -1 | −214.47761 | 0.866 1.483 4.018 4.040 |
| VASP | supercell | pbesol | 300 eV | 59 | one point | +1 | −219.92323 | 0.774 0.829 3.975 4.013 |
| VASP | supercell | pbesol | 300 eV | 59 | one point |  | −216.16338 | 0.739 4.172 4.207 4.213; 0.703 0.744 4.226 4.257 |
| VASP | supercell | pbesol | 300 eV | 59 | one point |  | −216.40890 | 0.794 2.086 3.986 4.058; 0.744 0.800 2.649 4.011 |
| VASP | supercell | pbesol | 300 eV | 59 | one point |  | −216.15671 | 0.741 4.178 4.212 4.219; 0.705 0.745 4.233 4.263 |
| VASP | supercell | r2scan+rvv10 | 330 eV | 60 | one point |  | −1203.50502 | 0.802 0.806 4.587 4.592 |
| VASP | supercell | r2scan+rvv10 | 330 eV | 59 | one point | +1 | −1190.92362 | 0.717 0.758 4.370 4.381 |
| VASP | supercell | r2scan+rvv10 | 330 eV | 59 | one point | -1 | −1184.75214 | 0.905 1.536 4.353 4.372 |
